# Carrier masses: Ca2GaBr3O10, polymorph S6

The nominal charges in Ca2GaBr3O10 are Ca +2, Ga +1, Br +5 and O -2.

Band edges (VASP, r²SCAN without spin–orbit coupling; interpolated by BoltzTraP2)
| State | Share that it stands for at 300 K | k-points | Valence top (eV) | Conduction bottom (eV) | Gap (eV) | Fit's miss at held-out points (meV) |
| --- | --- | --- | --- | --- | --- | --- |
| S6 | 1.00 | 100 | −0.132 | 1.966 | 2.098 | 0.7 |

Spins
No Hubbard term is added. The moments were started opposed, as in the lowest of the calculated orders, and the cell ended with 4.0 μB. That state is kept at every temperature. That parts the two spins' edges by 51 meV for holes and 360 meV for electrons. Once heat disorders the moments both spins would count alike, which can double a band's effective density of states and add up to (k/e) ln 2 to the size of its Seebeck coefficient.

Effective masses at 300 K and a net doping of 10¹⁷ per cm³, in mₑ (BoltzTraP2; the conductivity mass is the harmonic mean of three perpendicular axes; k and [u v w], a lattice direction within 8°, refer to the cell that was run, which may be oblique and unlike the conventional one, and directions in round brackets are Cartesian in its frame; ± is the largest change with a tenth of the k-points left out)
| State | Carriers | Edge at k | Valleys there, with spin | Band's width (eV) | Conductivity mass | Lightest | Heaviest | Density-of-states mass |
| --- | --- | --- | --- | --- | --- | --- | --- | --- |
| S6 | holes | (0, 0.5, 0) | 1 | 0.11 | 13.7 ± 0.1 | 6.6 along [−1 2 0] | over 30 along [−1 0 2] | 5.1 |
| S6 | electrons | (0, 0.5, 0.5) | 1 | 0.01 | over 30 | over 30 along [1 0 0] | over 30 along [−1 0 2] | flat |

The undoped crystal, with the gap for atoms at rest as these bands have it
| State | T (K) | Gap (eV) | N_c (per cm³) | N_v (per cm³) | Carriers of each kind (per cm³) |
| --- | --- | --- | --- | --- | --- |
| S6 | 300 | 2.10 | 1.4×10²¹ | 2.9×10²⁰ | 1500 |
| S6 | 600 | 2.10 | 1.6×10²¹ | 9.2×10²⁰ | 1.9×10¹² |
| S6 | 900 | 2.10 | 1.9×10²¹ | 1.8×10²¹ | 2.5×10¹⁵ |

No mobility from the Boltzmann equation
For holes and electrons: Moments that heat has disordered would scatter the carriers and change their bands, which this calculation leaves out.

Wall time and hardware
VASP, r²SCAN, the density and the bands at 100 k-points, with their fit; 32 atoms; 7178 s on 16 CPUs (AMD EPYC)
BoltzTraP2, four fits of the bands with their transport sums; 32 atoms; 23 s on 4 CPUs (AMD EPYC)
BoltzTraP2, one fit with the sums for the Hall factor; 32 atoms; 28 s on 16 CPUs (AMD EPYC)
